# Searches of neighbouring compositions: K4TlSb6AuO18

DFT here is VASP in r²SCAN+rVV10. “The potential” is a learned interatomic potential.

KTlSb2O7, as DFT relaxed it:
Imma; a 7.316, b 10.708, c 7.295, α 90.0, β 90.0, γ 90.0
K 4d 0.250 0.250 0.750
Tl 4b 0.000 0.000 0.500
Sb 4c 0.250 0.250 0.250
Sb 4a 0.000 0.000 0.000
O 16j 0.200 0.119 0.064
O 4e 0.000 0.250 0.354
O 8h 0.000 0.075 0.754
K has 8 O at 2.62–2.71 Å; Tl has 2 O at 2.02 Å; Sb has 6 O at 1.97–2.00 Å.

The relaxation of KTlSb2O7 on the coarser k-mesh, printed by the script:
step   energy/eV  volume/Å³  force/(eV/Å)  pressure/GPa  cycles
   1  -338.10381    279.963        0.2058         3.706      12
   2  -338.17436     285.27        0.0123         0.276      14
   3   -338.1748    285.723        0.0021        -0.013      26

VASP's OSZICAR for KTlSb2O7, on the final 4×4×5 k-mesh:
       N       E                     dE             d eps       ncg     rms          rms(c)
DAV:   1    -0.338392315503E+03   -0.33839E+03   -0.48137E+00 19664   0.387E+01    0.452E+00
DAV:   2    -0.338182177980E+03    0.21014E+00   -0.73279E-01 19640   0.211E+01    0.156E+00
DAV:   3    -0.338184738377E+03   -0.25604E-02   -0.30634E-01 19568   0.813E+00    0.104E+00
DAV:   4    -0.338187107405E+03   -0.23690E-02   -0.37856E-02 19680   0.213E+00    0.123E+00
DAV:   5    -0.338189745400E+03   -0.26380E-02   -0.78532E-03 19680   0.147E+00    0.976E-01
DAV:   6    -0.338187490304E+03    0.22551E-02   -0.11562E-02 19680   0.139E+00    0.152E+00
DAV:   7    -0.338187440823E+03    0.49482E-04   -0.38401E-03 19208   0.129E+00    0.675E-01
DAV:   8    -0.338187574669E+03   -0.13385E-03   -0.70369E-04 19600   0.256E-01    0.859E-01
DAV:   9    -0.338187570659E+03    0.40095E-05   -0.10966E-04 14592   0.172E-01    0.774E-01
DAV:  10    -0.338187485760E+03    0.84899E-04   -0.34588E-04 18360   0.346E-01    0.219E-01
DAV:  11    -0.338187482800E+03    0.29596E-05   -0.57609E-05 14472   0.943E-02
   1 F= -.33818748E+03 E0= -.33818748E+03  d E =-.102844E-22

KSb3O8, as DFT relaxed it:
P-1; a 6.664, b 6.935, c 7.584, α 76.2, β 64.1, γ 78.6
K 2i 0.017 0.263 0.308
Sb 2i 0.618 0.875 0.308
Sb 2i 0.206 0.796 0.158
Sb 2i 0.448 0.561 0.804
O 2i 0.466 0.314 0.018
O 2i 0.764 0.467 0.670
O 2i 0.768 0.953 0.024
O 2i 0.535 0.170 0.384
O 2i 0.683 0.091 0.687
O 2i 0.101 0.133 0.662
O 2i 0.151 0.659 0.982
O 2i 0.329 0.414 0.690
K has 11 O at 2.66–3.18 Å; Sb has 6 O at 1.92–2.16 Å.

The relaxation of KSb3O8 on the coarser k-mesh, printed by the script:
step   energy/eV  volume/Å³  force/(eV/Å)  pressure/GPa  cycles
   1  -300.42936    298.751        0.3785         3.843      11
   2  -300.50751    303.456        0.0264         0.273      16
   3  -300.50677    304.434        0.0318        -0.088      13

VASP's OSZICAR for KSb3O8, on the final 4×4×4 k-mesh:
       N       E                     dE             d eps       ncg     rms          rms(c)
DAV:   1    -0.301070919998E+03   -0.30107E+03   -0.75686E+00 18464   0.540E+01    0.583E+00
DAV:   2    -0.300504180704E+03    0.56674E+00   -0.18243E+00 18528   0.375E+01    0.138E+00
DAV:   3    -0.300514660682E+03   -0.10480E-01   -0.58419E-01 18864   0.998E+00    0.113E+00
DAV:   4    -0.300517789721E+03   -0.31290E-02   -0.57856E-02 18792   0.332E+00    0.127E+00
DAV:   5    -0.300521842454E+03   -0.40527E-02   -0.13268E-02 18864   0.308E+00    0.513E-01
DAV:   6    -0.300518748399E+03    0.30941E-02   -0.83480E-03 18280   0.198E+00    0.277E-01
DAV:   7    -0.300518393631E+03    0.35477E-03   -0.36228E-03 18848   0.117E+00    0.152E-01
DAV:   8    -0.300518449351E+03   -0.55720E-04   -0.48253E-04 18288   0.278E-01    0.162E-01
DAV:   9    -0.300518455130E+03   -0.57785E-05   -0.98431E-05 12512   0.279E-01    0.959E-02
DAV:  10    -0.300518457391E+03   -0.22613E-05   -0.79854E-05 13848   0.216E-01    0.420E-02
DAV:  11    -0.300518462177E+03   -0.47857E-05   -0.19190E-05  9592   0.974E-02
   1 F= -.30051846E+03 E0= -.30051846E+03  d E =-.763272E-12

K2TlSb3O9, as DFT relaxed it:
P-1; a 5.368, b 8.842, c 10.392, α 85.2, β 75.0, γ 89.9
K 2i 0.101 0.219 0.301
K 2i 0.583 0.426 0.352
Tl 2i 0.749 0.891 0.010
Sb 2i 0.443 0.120 0.602
Sb 2i 0.104 0.757 0.297
Sb 2i 0.218 0.553 0.059
O 2i 0.440 0.095 0.413
O 2i 0.087 0.049 0.696
O 2i 0.776 0.242 0.537
O 2i 0.077 0.753 0.107
O 2i 0.751 0.684 0.399
O 2i 0.226 0.547 0.252
O 2i 0.446 0.868 0.230
O 2i 0.893 0.426 0.112
O 2i 0.573 0.637 0.966
K has 6 O at 2.57–3.04 Å; Tl has 3 O at 2.43–2.56 Å; Sb has 6 O at 1.98–2.02 Å.

The relaxation of K2TlSb3O9 on the coarser k-mesh, printed by the script:
step   energy/eV  volume/Å³  force/(eV/Å)  pressure/GPa  cycles
   1  -443.99976     469.38        0.3589         2.428      21
   2   -444.0081    478.811        0.3576         1.152      15
   3  -444.07188    474.744        0.0263         0.122      13

VASP's OSZICAR for K2TlSb3O9, on the final 5×3×3 k-mesh:
       N       E                     dE             d eps       ncg     rms          rms(c)
DAV:   1    -0.444164999286E+03   -0.44416E+03   -0.76911E+00 14772   0.345E+01    0.344E+00
DAV:   2    -0.444056016188E+03    0.10898E+00   -0.10086E+00 14692   0.186E+01    0.143E+00
DAV:   3    -0.444063760671E+03   -0.77445E-02   -0.29176E-01 15364   0.669E+00    0.866E-01
DAV:   4    -0.444067940724E+03   -0.41801E-02   -0.46801E-02 15364   0.248E+00    0.608E-01
DAV:   5    -0.444069539165E+03   -0.15984E-02   -0.12157E-02 15364   0.147E+00    0.250E-01
DAV:   6    -0.444069735249E+03   -0.19608E-03   -0.36289E-03 15364   0.827E-01    0.211E-01
DAV:   7    -0.444069771682E+03   -0.36432E-04   -0.92839E-04 14892   0.296E-01    0.662E-02
DAV:   8    -0.444069765058E+03    0.66235E-05   -0.37534E-04 12140   0.241E-01    0.387E-02
DAV:   9    -0.444069772735E+03   -0.76763E-05   -0.18771E-04 12060   0.145E-01    0.294E-02
DAV:  10    -0.444069769099E+03    0.36355E-05   -0.16546E-05  7084   0.742E-02
   1 F= -.44406977E+03 E0= -.44406977E+03  d E =-.798876E-17

TlSb2O6, as DFT relaxed it:
P-31m; a 5.300, b 5.300, c 10.761, α 90.0, β 90.0, γ 120.0
Tl 1a 0.000 0.000 0.000
Tl 1b 0.000 0.000 0.500
Sb 4h 0.667 0.333 0.222
O 6k 0.362 0.000 0.117
O 6k 0.620 0.000 0.319
Tl has 6 O at 2.30–2.80 Å; Sb has 6 O at 1.96–2.04 Å.

The relaxation of TlSb2O6 on the coarser k-mesh, printed by the script:
step   energy/eV  volume/Å³  force/(eV/Å)  pressure/GPa  cycles
   1  -301.18085    269.078        0.0431        -1.353      13
   2  -301.21431    263.718         0.038         -0.12      15
   3  -301.21683    261.789        0.0059         0.141      13

VASP's OSZICAR for TlSb2O6, on the final 5×5×2 k-mesh:
       N       E                     dE             d eps       ncg     rms          rms(c)
DAV:   1    -0.301667955204E+03   -0.30167E+03   -0.52164E+00  4120   0.529E+01    0.461E+00
DAV:   2    -0.301209911256E+03    0.45804E+00   -0.13787E+00  4136   0.355E+01    0.116E+00
DAV:   3    -0.301216461819E+03   -0.65506E-02   -0.56364E-01  4160   0.105E+01    0.877E-01
DAV:   4    -0.301220363401E+03   -0.39016E-02   -0.72356E-02  4160   0.334E+00    0.106E+00
DAV:   5    -0.301221105671E+03   -0.74227E-03   -0.11783E-02  4160   0.171E+00    0.934E-01
DAV:   6    -0.301219087062E+03    0.20186E-02   -0.17724E-02  4152   0.127E+00    0.734E-01
DAV:   7    -0.301218340886E+03    0.74618E-03   -0.39601E-03  4136   0.145E+00    0.327E-01
DAV:   8    -0.301218325831E+03    0.15056E-04   -0.87655E-04  4136   0.274E-01    0.175E-01
DAV:   9    -0.301218404100E+03   -0.78269E-04   -0.25611E-04  3960   0.370E-01    0.830E-02
DAV:  10    -0.301218412395E+03   -0.82950E-05   -0.26613E-04  3392   0.243E-01    0.763E-02
DAV:  11    -0.301218409719E+03    0.26755E-05   -0.78510E-05  3376   0.128E-01    0.517E-02
DAV:  12    -0.301218405185E+03    0.45337E-05   -0.42037E-06  1760   0.469E-02
   1 F= -.30121841E+03 E0= -.30121841E+03  d E =-.628982E-56

Tl3SbO7, as DFT relaxed it:
Cmcm; a 7.355, b 10.541, c 7.482, α 90.0, β 90.0, γ 90.0
Tl 4a 0.000 0.000 0.000
Tl 8g 0.261 0.236 0.750
Sb 4b 0.500 0.000 0.000
O 16h 0.302 0.126 0.024
O 4c 0.500 0.626 0.750
O 4c 0.500 0.360 0.750
O 4c 0.500 0.054 0.750
Tl has 7 or 8 O at 2.19–2.61 Å; Sb has 6 O at 1.95–1.98 Å.

The relaxation of Tl3SbO7 on the coarser k-mesh, printed by the script:
step   energy/eV  volume/Å³  force/(eV/Å)  pressure/GPa  cycles
   1   -471.0026    292.633        0.1023        -1.397       9
   2  -471.01707    290.006        0.0064         0.022      11

VASP's OSZICAR for Tl3SbO7, on the final 6×6×5 k-mesh:
       N       E                     dE             d eps       ncg     rms          rms(c)
DAV:   1    -0.472053675953E+03   -0.47205E+03   -0.94889E+00 19204   0.448E+01    0.695E+00
DAV:   2    -0.470979061695E+03    0.10746E+01   -0.30240E+00 19788   0.323E+01    0.163E+00
DAV:   3    -0.471002197102E+03   -0.23135E-01   -0.68673E-01 19204   0.796E+00    0.878E-01
DAV:   4    -0.471005375023E+03   -0.31779E-02   -0.60848E-02 19852   0.256E+00    0.761E-01
DAV:   5    -0.471006228179E+03   -0.85316E-03   -0.62948E-03 20084   0.790E-01    0.573E-01
DAV:   6    -0.471006943504E+03   -0.71532E-03   -0.24353E-03 19148   0.622E-01    0.700E-02
DAV:   7    -0.471006951637E+03   -0.81333E-05   -0.45909E-04 18740   0.229E-01    0.257E-02
DAV:   8    -0.471006962441E+03   -0.10804E-04   -0.12295E-04 16524   0.935E-02    0.135E-02
DAV:   9    -0.471006962810E+03   -0.36880E-06   -0.94465E-06  8748   0.492E-02
   1 F= -.47100696E+03 E0= -.47100622E+03  d E =-.147886E-02

O, as DFT relaxed it:
C2/m; a 5.628, b 3.272, c 4.215, α 90.0, β 121.6, γ 90.0
O 4i 0.521 0.500 0.156
O–O contacts of 1.21 Å.

The relaxation of O on the coarser k-mesh, printed by the script:
step  energy/eV  volume/Å³  force/(eV/Å)  pressure/GPa  cycles
   1    -11.602     37.096        1.6861          -3.3      19
   2   -11.6032     36.359        1.6812        -3.323      12
   3   -11.6108     32.084        1.4125         -2.62      13
   4  -11.61164     31.813        1.3278         3.004      12
   5  -11.62405     36.474        0.3525        -0.935      14
   6  -11.62739     34.811        0.1658        -0.515      12
   7  -11.62689     31.366        0.0635          0.44      13
   8  -11.63092     33.064        0.2554        -0.515      13
   9  -11.63252     32.194          0.31        -0.506      11
  10  -11.63317      32.34        0.2846         0.635      12
  11  -11.63546     32.888        0.1295        -0.302      12
  12  -11.63578     32.996         0.105        -0.259      11
  13  -11.63597     33.188        0.0412        -0.012      12
  14  -11.63599     33.132        0.0677        -0.212      12
  15  -11.63602     33.067        0.0034        -0.077      12

VASP's OSZICAR for O, on the final 13×12×9 k-mesh:
       N       E                     dE             d eps       ncg     rms          rms(c)
DAV:   1     0.924375863719E+02    0.92438E+02   -0.62604E+03 53468   0.766E+02
DAV:   2    -0.906660554655E+01   -0.10150E+03   -0.86607E+02 66448   0.290E+02
DAV:   3    -0.157668551787E+02   -0.67002E+01   -0.65995E+01 77008   0.691E+01
DAV:   4    -0.158820918928E+02   -0.11524E+00   -0.11513E+00 69795   0.116E+01
DAV:   5    -0.158847923433E+02   -0.27005E-02   -0.27000E-02 74708   0.195E+00
DAV:   6    -0.158848737727E+02   -0.81429E-04   -0.81420E-04 71703   0.354E-01    0.607E+00
DAV:   7    -0.115517134293E+02    0.43332E+01   -0.76152E-01 62235   0.124E+01    0.411E+00
DAV:   8    -0.116418191691E+02   -0.90106E-01   -0.29693E-01 72888   0.553E+00    0.193E+00
DAV:   9    -0.116138672033E+02    0.27952E-01   -0.87766E-02 82500   0.281E+00    0.983E-01
DAV:  10    -0.116348088919E+02   -0.20942E-01   -0.29328E-02 63384   0.196E+00    0.320E-01
DAV:  11    -0.116356512705E+02   -0.84238E-03   -0.21235E-03 70114   0.524E-01    0.127E-01
DAV:  12    -0.116357507495E+02   -0.99479E-04   -0.32635E-04 62334   0.227E-01    0.687E-02
DAV:  13    -0.116358715264E+02   -0.12078E-03   -0.10600E-04 60805   0.107E-01    0.123E-02
DAV:  14    -0.116358759676E+02   -0.44412E-05   -0.63768E-06 76545   0.201E-02    0.783E-03
DAV:  15    -0.116358776485E+02   -0.16809E-05   -0.58873E-06 62097   0.245E-02    0.395E-03
DAV:  16    -0.116358775743E+02    0.74216E-07   -0.82426E-07 63189   0.829E-03
   1 F= -.11635878E+02 E0= -.11635878E+02  d E =-.120708E-17  mag=     2.0000

The lowest states of the two searches for K4TlSb6O18, in the potential:
group  atoms  Å³/atom  meV/atom
P1        58    15.38       0.0
P1        58    15.25       3.4
P1        58    15.37       4.3
P1        58    15.36       5.6
P1        58    15.40       5.6
P1        58    15.31       5.7
P1        58    15.60      90.5
P1        58    15.68      98.4
P1        58    15.67     102.5
P1        58    15.71     105.1
P1        58    15.38     105.1
P1        58    15.40     108.2

The lowest of them:
P1; a 7.955, b 8.191, c 14.131, α 80.0, β 84.8, γ 80.2
K 0.782 0.527 0.021
K 0.396 0.373 0.926
K 0.528 0.413 0.482
K 0.138 0.877 0.525
K 0.541 0.688 0.266
K 0.116 0.251 0.538
K 0.858 0.940 0.736
K 0.278 0.868 0.979
Tl 0.701 0.045 0.985
Tl 0.299 0.450 0.151
Sb 0.582 0.955 0.504
Sb 0.843 0.644 0.507
Sb 0.718 0.430 0.744
Sb 0.087 0.511 0.710
Sb 0.409 0.146 0.722
Sb 0.388 0.787 0.715
Sb 0.692 0.175 0.275
Sb 0.328 0.099 0.305
Sb 0.046 0.812 0.276
Sb 0.967 0.455 0.299
Sb 0.028 0.227 0.873
Sb 0.028 0.160 0.139
O 0.722 0.482 0.604
O 0.178 0.579 0.276
O 0.869 0.690 0.248
O 0.563 0.000 0.262
O 0.451 0.302 0.276
O 0.244 0.012 0.687
O 0.517 0.909 0.780
O 0.968 0.294 0.729
O 0.850 0.612 0.742
O 0.642 0.755 0.436
O 0.692 0.120 0.415
O 0.894 0.459 0.434
O 0.989 0.769 0.410
O 0.454 0.785 0.585
O 0.533 0.118 0.595
O 0.057 0.568 0.574
O 0.792 0.849 0.568
O 0.076 0.238 0.007
O 0.276 0.144 0.847
O 0.777 0.339 0.884
O 0.965 0.010 0.903
O 0.105 0.446 0.848
O 0.775 0.209 0.133
O 0.269 0.158 0.167
O 0.077 0.915 0.138
O 0.024 0.403 0.163
O 0.936 0.058 0.274
O 0.122 0.248 0.345
O 0.749 0.391 0.284
O 0.254 0.884 0.310
O 0.605 0.230 0.762
O 0.171 0.715 0.720
O 0.502 0.572 0.777
O 0.297 0.370 0.668
O 0.367 0.051 0.441
O 0.443 0.574 0.050
K has 4 to 7 O at 2.45–3.15 Å; Tl has 2 or 4 O at 1.99–2.71 Å; Sb has 5 or 6 O at 1.86–2.12 Å.

The lowest of them:
R-3; a 5.327, b 5.327, c 39.201, α 90.0, β 90.0, γ 120.0
K 6c 0.667 0.333 0.011
Tl 6c 0.667 0.333 0.144
Sb 6c 0.000 0.000 0.076
Sb 6c 0.333 0.667 0.078
O 18f 0.272 0.337 0.048
O 18f 0.285 0.954 0.105
K has 6 O at 2.56–2.85 Å; Tl has 3 O at 2.53 Å; Sb has 6 O at 1.98–2.00 Å.

The lowest states of the two searches for K2TlSb3O9, in the potential:
group  atoms  Å³/atom  meV/atom
P-1       30    15.65       0.0
P-1       30    15.65       0.0
P-1       30    15.70       3.4
P-1       30    15.70       3.4
P-1       30    15.58       4.8
P-1       30    15.61       5.3
P1        30    15.70       5.8
P1        30    15.70       5.8
P1        30    15.64       6.8
P-1       30    15.62       6.8
P-1       30    15.62       6.8
P-1       30    15.62       7.1

The lowest of them:
P-1; a 5.338, b 8.816, c 10.355, α 94.5, β 104.9, γ 90.0
K 2i 0.598 0.218 0.699
K 2i 0.065 0.425 0.648
Tl 2i 0.240 0.890 0.988
Sb 2i 0.955 0.120 0.398
Sb 2i 0.599 0.757 0.704
Sb 2i 0.724 0.553 0.942
O 2i 0.146 0.094 0.586
O 2i 0.217 0.050 0.304
O 2i 0.687 0.241 0.462
O 2i 0.816 0.753 0.892
O 2i 0.850 0.685 0.602
O 2i 0.522 0.548 0.749
O 2i 0.323 0.867 0.770
O 2i 0.996 0.427 0.889
O 2i 0.460 0.637 0.033
K has 6 O at 2.57–3.05 Å; Tl has 3 O at 2.41–2.55 Å; Sb has 6 O at 1.97–2.01 Å.

The lowest states of the two searches for KTlSb2O7, in the potential:
group  atoms  Å³/atom  meV/atom
Imma      22    12.73       0.0
Imma      22    12.73       0.0
Imma      22    12.73       9.6
Imma      22    12.73       9.6
P-1       22    12.71      18.7
P-1       22    12.72      18.7
C2        22    12.79      25.8
C2        22    12.79      25.8
Cm        22    12.79      39.6
C2/c      22    12.85      63.9
C2/c      22    12.85      63.9
P-1       22    13.58      71.2

The lowest of them:
Imma; a 7.265, b 10.632, c 7.249, α 90.0, β 90.0, γ 90.0
K 4d 0.250 0.250 0.750
Tl 4b 0.000 0.000 0.500
Sb 4c 0.250 0.250 0.250
Sb 4a 0.000 0.000 0.000
O 16j 0.201 0.118 0.064
O 4e 0.000 0.250 0.353
O 8h 0.000 0.075 0.754
K has 8 O at 2.60–2.70 Å; Tl has 2 O at 2.00 Å; Sb has 6 O at 1.95–1.98 Å.

The lowest states of the two searches for K2TlSb5O15, in the potential:
group  atoms  Å³/atom  meV/atom
Cc        46    12.45       0.0
Cc        46    12.45       0.0
Pc        46    12.08       4.5
Cc        46    12.05       4.6
Cc        46    12.05       4.6
P1        23    12.03       4.8
P1        23    12.03       4.8
P1        23    11.99       5.0
P1        23    11.99       5.0
P1        23    12.17       5.5
Cc        46    12.00       5.7
Cc        46    12.00       5.7

The lowest of them:
Cc; a 12.430, b 7.792, c 12.367, α 90.0, β 107.0, γ 90.0
K 4a 0.363 0.013 0.376
K 4a 0.631 0.254 0.371
Tl 4a 0.877 0.004 0.395
Sb 4a 0.588 0.990 0.124
Sb 4a 0.141 0.037 0.132
Sb 4a 0.352 0.730 0.135
Sb 4a 0.611 0.753 0.382
Sb 4a 0.380 0.311 0.141
O 4a 0.603 0.761 0.067
O 4a 0.228 0.822 0.183
O 4a 0.529 0.214 0.158
O 4a 0.772 0.777 0.470
O 4a 0.768 0.009 0.150
O 4a 0.570 0.934 0.471
O 4a 0.294 0.115 0.152
O 4a 0.085 0.058 0.478
O 4a 0.331 0.701 0.477
O 4a 0.446 0.729 0.297
O 4a 0.433 0.916 0.097
O 4a 0.149 0.071 0.289
O 4a 0.958 0.036 0.112
O 4a 0.644 0.935 0.285
O 4a 0.425 0.322 0.306
K has 9 O at 2.48–2.97 Å; Tl has 2 O at 1.99–2.01 Å; Sb has 6 O at 1.90–2.23 Å.

The lowest states of the two searches for TlSbO4, in the potential:
group  atoms  Å³/atom  meV/atom
P21/c     24    12.22       0.0
P21/c     24    12.22       0.0
Pbcn      24    12.47       9.5
Pbcn      24    12.47       9.5
P21/c     12    12.56       9.7
P21/c     12    12.56       9.7
P2/c      12    12.54      10.9
P2/c      12    12.54      10.9
Pbcn      24    12.74      12.6
Pbcn      24    12.74      12.6
I41/a     24    12.52      12.9
P2/c      24    12.54      22.7

The lowest of them:
P21/c; a 7.635, b 5.261, c 7.436, α 90.0, β 100.8, γ 90.0
Tl 4e 0.351 0.232 0.621
Sb 4e 0.163 0.743 0.807
O 4e 0.389 0.551 0.818
O 4e 0.173 0.884 0.558
O 4e 0.315 0.462 0.384
O 4e 0.940 0.578 0.306
Tl has 5 O at 2.11–2.28 Å; Sb has 6 O at 1.95–2.00 Å.

The lowest states of the two searches for KSb3O8, in the potential:
group  atoms  Å³/atom  meV/atom
P-1       24    12.45       0.0
P-1       24    12.45       0.0
P-1       24    12.08      17.6
P-1       24    12.08      17.6
C2/m      24    12.23      24.7
C2/m      24    12.23      24.7
P-1       24    12.92      53.6
P-1       24    12.92      53.6
P-1       24    14.40      54.4
P-1       24    14.40      54.4
P-1       24    13.15      55.6
P-1       24    13.14      55.6

The lowest of them:
P-1; a 6.633, b 6.881, c 7.535, α 76.2, β 64.1, γ 78.6
K 2i 0.017 0.265 0.308
Sb 2i 0.618 0.875 0.307
Sb 2i 0.205 0.796 0.159
Sb 2i 0.448 0.561 0.804
O 2i 0.468 0.314 0.018
O 2i 0.762 0.467 0.670
O 2i 0.770 0.953 0.025
O 2i 0.535 0.170 0.385
O 2i 0.682 0.090 0.690
O 2i 0.101 0.135 0.662
O 2i 0.152 0.658 0.982
O 2i 0.330 0.414 0.689
K has 12 O at 2.65–3.17 Å; Sb has 6 O at 1.91–2.14 Å.
